# Thermal expansion and heat capacity: TaBi6SbF40, polymorph S45

The nominal charges in TaBi6SbF40 are Ta +5, Bi +5, Sb +5 and F -1.

Thermal expansion and heat capacity of polymorph S45, from harmonic phonons in the learned potential
| At 300 K | Value | Error bar | The bar covers |
| --- | --- | --- | --- |
| Volume expansion, first order (10⁻⁶/K) | 179.6 | ±116.1 | supercell, mesh and strain; the two theories |
| Grüneisen parameter, αBV/Cv | 1.00 | ±0.65 | supercell, mesh and strain; the two theories |
| Cp (J/(K mol of atoms)) | 21.60 | ±1.44 | supercell, mesh and strain; the expansion's bar |
| Vibrational entropy (J/(K mol of atoms)) | 27.86 | ±0.03 | supercell, mesh and strain |
| Static bulk modulus (GPa) | 13.4 | ±0.1 | supercell, mesh and strain |
| Cp (J/(g K)) | 0.448 | ±0.030 | supercell, mesh and strain; the expansion's bar |
| Debye temperature of the hot limit, from the mean square frequency (K) | 670 | not calculated | nothing |

Linear expansion of S45 at 300 K, to first order (10⁻⁶/K)
| Run | Along a | Along b | Along c | Least principal value | Middle | Greatest |
| --- | --- | --- | --- | --- | --- | --- |
| Main | 64.6 | 64.4 | 58.2 | 47.6 | 49.4 | 82.5 |
| Repeated with other settings | 64.9 | 64.8 | 58.9 | 47.7 | 49.7 | 83.4 |

Against temperature
| T (K) | Volume expansion, first order (10⁻⁶/K) | Volume expansion, quasi-harmonic over volume (10⁻⁶/K) | Cp, first order (J/(g K)) | Bulk modulus, quasi-harmonic over volume (GPa) |
| --- | --- | --- | --- | --- |
| 100 | 148.1 | 174.3 | 0.249 | 11.1 |
| 200 | 172.5 | 239.4 | 0.378 | 8.9 |
| 300 | 179.6 | none | 0.448 | none |

Sources of the error bar on the first-order volume expansion of S45, added in quadrature
| Source | Arithmetic | Change (10⁻⁶/K) |
| --- | --- | --- |
| supercell, mesh and strain | 180.83 − 179.59 | 1.24 |
| the two theories | (273.69 − 176.91) × 300/250 | 116.14 |

Limits and warnings
No bar covers anharmonicity beyond the quasi-harmonic level or the functional's error.
With the force constants interpolated between the supercell's own wave vectors, S45 has imaginary modes down to 0.57i THz, which are left out of any sum that meets them. At q = (−1/5, −1/10, −1/10) in the conventional cell's reciprocal axes, interpolation gives 0.57i THz, and a supercell that holds that wave vector gives 0.38 THz. So that mode is an artefact of the interpolation. False softness tends to overstate the atoms' thermal motion, and makes other values that hang on the lowest modes less sure.
In S45 45% of the rms force at 600 K isn't harmonic, so its values at that temperature and above are rough.
No separate long-range electric term is added to the phonons, so the splitting of longitudinal from transverse optical modes is missing at Γ and rough near it.
Values above room temperature assume that the phase survives.

Wall time and hardware
The relaxation and the phonons at rest, under strain and at each volume, with their tests, in the learned potential, for S45 (48 atoms in the cell): 126 s on one H100 and 20 CPU cores, both shared with up to five other calculations.
